# Phonons of Rb2CaH4 in DFT: Rb9Ca5Sn4H27

Calculated with VASP (r²SCAN+rVV10) and phonopy.

## The displacements

| Run | Atom | Displacement (Å) | Energy above the undisplaced cell (meV) | Restoring force over displacement (eV/Å²) | Electronic steps |
| --- | --- | --- | --- | --- | --- |
| 1 | H 1 | −0.0112 −0.0112 −0.0123 | 0.49 | 2.480 | 35 |
| 2 | H 19 | −0.0112 −0.0112 −0.0123 | 0.27 | 1.728 | 5 |
| 3 | Ca 37 | −0.0112 −0.0112 −0.0123 | 1.32 | 6.637 | 5 |
| 4 | Rb 46 | −0.0112 −0.0112 −0.0123 | 0.16 | 1.667 | 5 |
| 5 | H 19 | 0.0112 0.0112 0.0123 | 0.42 | 1.741 | 19 |
| 6 | Rb 46 | 0.0112 0.0112 0.0123 | 0.49 | 1.619 | 33 |
| 7 | H 1 | 0.0112 0.0112 0.0123 | 0.50 | 2.482 | 26 |
| 8 | Ca 37 | 0.0112 0.0112 0.0123 | 1.32 | 6.636 | 20 |

## The run that the report quotes

```
       N       E                     dE             d eps       ncg     rms          rms(c)
DAV:   1    -0.541977028884E+03   -0.54198E+03   -0.67911E-06   360   0.144E-02    0.618E-03
DAV:   2    -0.541977029223E+03   -0.33880E-06   -0.33303E-06   288   0.122E-02    0.731E-03
DAV:   3    -0.541977029457E+03   -0.23419E-06   -0.22265E-06   264   0.827E-03    0.124E-02
DAV:   4    -0.541977029631E+03   -0.17419E-06   -0.17216E-06   264   0.845E-03    0.143E-02
DAV:   5    -0.541977029779E+03   -0.14764E-06   -0.14341E-06   248   0.640E-03
   1 F= -.54197703E+03 E0= -.54197703E+03  d E =-.200909E-13
```

```
  FREE ENERGIE OF THE ION-ELECTRON SYSTEM (eV)
  ---------------------------------------------------
  free  energy   TOTEN  =      -541.97702978 eV

  energy  without entropy=     -541.97702978  energy(sigma->0) =     -541.97702978
 POSITION                                       TOTAL-FORCE (eV/Angst)
 -----------------------------------------------------------------------------------
      4.45391     -6.68086      7.34108        -0.024811     -0.004877     -0.005364
     -2.22696     -4.45391     -0.00000         0.000802      0.001682     -0.000317
     -2.22695     -8.90782     -0.00000        -0.001099      0.000664     -0.000303
      0.00000     -6.68086      7.34108         0.001842     -0.000156     -0.000275
      0.00000    -11.13478      7.34108         0.000271      0.000041      0.000466
     -6.68086     -8.90782      0.00000         0.000258      0.000045      0.000472
     -4.45391     -6.68086      7.34108        -0.023795     -0.005035     -0.005537
     -4.45391    -11.13478      7.34108        -0.001101      0.000651     -0.000306
     -4.45391    -15.58869      7.34108         0.000808      0.001660     -0.000293
     -0.00000     -2.22695      0.00000        -0.004877     -0.024811     -0.005364
      0.00000     -6.68086      0.00000        -0.000156      0.001842     -0.000275
      0.00000    -11.13478      0.00000        -0.005035     -0.023795     -0.005537
      2.22696     -8.90782      7.34108         0.001682      0.000802     -0.000317
     -4.45391     -6.68086      0.00000         0.000041      0.000271      0.000466
     -4.45391    -11.13478      0.00000         0.000651     -0.001101     -0.000306
     -2.22695     -8.90782      7.34108         0.000664     -0.001099     -0.000303
     -2.22695    -13.36173      7.34108         0.000045      0.000258      0.000472
     -8.90782    -11.13477     -0.00000         0.001660      0.000808     -0.000293
     -6.68086    -11.13478      5.04458        -0.000357      0.001984     -0.005384
     -6.68087    -15.58869      5.04458        -0.000347      0.000590     -0.007194
     -6.68086     -6.68086      5.04458        -0.006052     -0.006052     -0.026771
     -4.45391     -4.45391     -2.29649         0.001169      0.001169     -0.004364
     -4.45391     -8.90782     -2.29649         0.000477     -0.000815     -0.005423
      2.22696     -6.68086      5.04458         0.001984     -0.000357     -0.005384
     -2.22696    -11.13477      5.04458        -0.000815      0.000477     -0.005423
     -8.90782     -8.90782     -2.29649        -0.000134     -0.000134     -0.006497
     -2.22695     -6.68086      5.04458         0.000590     -0.000347     -0.007194
     -8.90782     -8.90782      2.29649         0.001155      0.001155      0.007886
     -8.90782    -13.36173      2.29649         0.001969     -0.000327      0.006830
     -2.22696    -11.13477      9.63757         0.000482     -0.000806      0.006783
      0.00000     -8.90782      2.29649        -0.000327      0.001969      0.006830
     -6.68086     -6.68086     -5.04458        -0.006135     -0.006135     -0.013531
      0.00000     -4.45391      2.29649        -0.000336      0.000582      0.005014
     -4.45391     -8.90782      2.29649        -0.000806      0.000482      0.006783
     -4.45391    -13.36173      2.29649         0.000582     -0.000336      0.005014
     -4.45391     -4.45391      2.29649        -0.000124     -0.000124      0.005696
     -0.01117     -0.01117     -0.01227         0.079665      0.079665      0.071345
      0.00000     -4.45391     -0.00000         0.000667     -0.004115      0.000954
      0.00000     -8.90782     -0.00000         0.000702     -0.004107      0.000919
      2.22695     -6.68086      7.34108        -0.004115      0.000667      0.000954
     -4.45391     -4.45391      0.00000        -0.001241     -0.001241     -0.000228
     -4.45391     -8.90782      0.00000         0.000502      0.000550     -0.000405
     -2.22695     -6.68086      7.34108        -0.004107      0.000702      0.000919
     -2.22696    -11.13477      7.34108         0.000550      0.000502     -0.000405
     -8.90782     -8.90782      0.00000        -0.001177     -0.001177     -0.000673
     -6.68086    -11.13477      2.17005        -0.000470     -0.000595     -0.014845
      0.00000     -8.90782      9.51113        -0.000539      0.000452     -0.014075
     -6.68086     -6.68086      2.17005         0.000149      0.000149     -0.015599
    -11.13478    -11.13478      2.17005        -0.007732     -0.007732     -0.021319
     -4.45391     -8.90782      9.51113        -0.001541      0.005218     -0.015311
     -4.45391    -13.36173      9.51113        -0.000595     -0.000470     -0.014845
     -2.22696    -11.13478      2.17005         0.005218     -0.001541     -0.015311
     -2.22696     -2.22696      2.17005        -0.001017     -0.001017     -0.009296
     -2.22696     -6.68087      2.17005         0.000452     -0.000539     -0.014075
     -2.22696     -2.22696     -2.17005        -0.007809     -0.007809      0.006970
     -2.22695     -6.68086     -2.17005        -0.000506     -0.000523      0.013551
     -2.22696    -11.13477     -2.17005        -0.001445      0.005220      0.013085
     -0.00000     -8.90782      5.17103        -0.000523     -0.000506      0.013551
     -6.68086     -6.68086     -2.17005         0.000150      0.000150      0.012670
     -6.68086    -11.13478     -2.17005        -0.000513      0.000322      0.014273
     -4.45391     -8.90782      5.17103         0.005220     -0.001445      0.013085
     -4.45391    -13.36173      5.17103         0.000322     -0.000513      0.014273
    -11.13477    -11.13477     -2.17005        -0.001093     -0.001093      0.019078
 -----------------------------------------------------------------------------------
    total drift:                                0.000230      0.000230     -0.000098
```

## Frequencies at the wave vectors that the supercell holds, in THz

(−0.333, 0.000, 0.333): 1.62 1.65 1.66 1.84 2.45 2.46 3.72 4.17 5.58 10.17 13.54 13.55 14.55 15.21 15.48 19.11 21.09 27.39 28.19 35.83 38.88

(−0.333, −0.333, 0.000): 1.72 1.80 1.83 2.03 2.19 2.46 4.53 5.62 5.88 10.40 10.59 10.75 14.11 16.40 18.41 18.87 21.21 26.30 27.66 36.15 40.00

Further known sources of error: the electrons' incomplete convergence.
